# A search for the whole electrode reaction for S1: Fe5Pd4O2F14

Its self-consistent runs, the preliminary ones and those for corrections included. Energies and band edges depend on the cutoff and k-points, and different programs and functionals share no zero
| Program | Functional | Cutoff (eV) | Cell | Å³/atom | k-points | Energy (eV) | Pressure (GPa) | Largest force (eV/Å) |
| --- | --- | --- | --- | --- | --- | --- | --- | --- |
| VASP | r2scan+rvv10 (spin) | 500 | Fe2F6 | 12.283 | 13 | −67.98417 |  | 0.0476 |
| VASP | r2scan+rvv10 (spin) | 600 | Fe2F6 | 11.911 | 10 | −68.11829 | 0.034 | 0.0013 |
| VASP | r2scan+rvv10 | 500 | Fe2F6 | 11.911 | 13 | −63.11593 |  | 0.6662 |
| VASP | r2scan+rvv10 (spin) | 500 | Fe2F6 | 11.911 | 13 | −67.98976 |  | 0.0117 |
| VASP | r2scan+rvv10 (spin) | 500 | Fe2F6 | 11.911 | 13 | −68.33191 |  | 0.1172 |
| VASP | r2scan+rvv10 (spin) | 500 | Fe4F12 | 11.911 | 16 | −136.20739 |  | 0.1313 |
| VASP | r2scan+rvv10 (spin) | 500 | Fe4F12 | 11.911 | 8 | −136.34126 |  | 0.2055 |
| VASP | r2scan+rvv10 (spin) | 500 | Fe4F12 | 11.911 | 16 | −136.43493 |  | 0.1379 |
| VASP | r2scan+rvv10 (spin) | 600 | Fe2F6 | 11.903 | 10 | −68.47460 | 0.034 | 0.0002 |
| VASP | r2scan+rvv10 (spin) | 500 | Pd2O2 | 12.539 | 18 | −56.13627 |  | 0.0000 |
| VASP | r2scan+rvv10 | 600 | Pd2O2 | 12.369 | 24 | −56.15381 | 0.167 | 0.0000 |
| VASP | r2scan+rvv10 (spin) | 500 | Pd2O2 | 12.369 | 40 | −56.13822 |  | 0.0000 |
| VASP | r2scan+rvv10 | 500 | Pd2O2 | 12.369 | 40 | −56.13822 |  | 0.0000 |
| VASP | r2scan+rvv10 (spin) | 500 | Pd4O4 | 12.369 | 20 | −112.27782 |  | 0.0000 |
| VASP | r2scan+rvv10 | 600 | Pd2O2 | 12.369 | 216 | −56.14972 | 0.126 | 0.0000 |
| VASP | r2scan+rvv10 (spin) | 500 | Fe2O2F2 | 11.070 | 20 | −59.67474 |  | 0.0543 |
| VASP | r2scan+rvv10 (spin) | 600 | Fe2O2F2 | 11.113 | 20 | −59.81402 | −0.053 | 0.0079 |
| VASP | r2scan+rvv10 (spin) | 600 | Fe2O2F2 | 11.113 | 84 | −59.81420 | −0.039 | 0.0099 |
| VASP | r2scan+rvv10 | 500 | Fe2O2F2 | 11.113 | 35 | −56.59176 |  | 0.9421 |
| VASP | r2scan+rvv10 (spin) | 500 | Fe2O2F2 | 11.113 | 35 | −59.67862 |  | 0.0067 |
| VASP | r2scan+rvv10 (spin) | 500 | Fe2O2F2 | 11.113 | 35 | −60.29826 |  | 0.7061 |
| VASP | r2scan+rvv10 (spin) | 500 | Fe4O4F4 | 11.113 | 26 | −120.42319 |  | 0.6860 |
| VASP | r2scan+rvv10 (spin) | 500 | Fe4O4F4 | 11.113 | 22 | −120.48894 |  | 0.7746 |
| VASP | r2scan+rvv10 (spin) | 500 | Fe4O4F4 | 11.113 | 26 | −120.40115 |  | 0.7090 |
| VASP | r2scan+rvv10 (spin) | 500 | Fe4O4F4 | 11.113 | 22 | −119.51899 |  | 0.0749 |
| VASP | r2scan+rvv10 (spin) | 500 | Fe4O4F4 | 11.113 | 26 | −120.40411 |  | 0.7152 |
| VASP | r2scan+rvv10 (spin) | 500 | Fe4O4F4 | 11.113 | 24 | −120.39147 |  | 0.7727 |
| VASP | r2scan+rvv10 (spin) | 600 | Fe2O2F2 | 10.780 | 16 | −60.51371 | 0.125 | 0.0060 |
| VASP | r2scan+rvv10 (spin) | 600 | Fe4O4F4 | 10.821 | 10 | −120.92283 | 0.046 | 0.0096 |
| VASP | r2scan+rvv10 (spin) | 500 | Li1F1 | 8.176 | 20 | −13.27824 |  | 0.0000 |
| VASP | r2scan+rvv10 | 600 | Li1F1 | 7.865 | 16 | −13.28396 | 0.098 | 0.0000 |
| VASP | r2scan+rvv10 | 600 | Li1F1 | 7.865 | 56 | −13.28395 | −0.220 | 0.0000 |
| VASP | r2scan+rvv10 (spin) | 500 | Li2O1 | 7.961 | 16 | −19.90133 |  | 0.0000 |
| VASP | r2scan+rvv10 | 600 | Li2O1 | 7.968 | 10 | −19.90801 | 0.002 | 0.0000 |
| VASP | r2scan+rvv10 | 600 | Li2O1 | 7.968 | 35 | −19.90823 | 0.003 | 0.0000 |
| VASP | r2scan+rvv10 (spin) | 500 | Li2Pd1 | 13.641 | 20 | −30.06655 |  | 0.0000 |
| VASP | r2scan+rvv10 | 600 | Li2Pd1 | 13.631 | 25 | −30.12245 | 0.042 | 0.0000 |
| VASP | r2scan+rvv10 (spin) | 500 | Li2Pd1 | 13.631 | 70 | −30.10311 |  | 0.0000 |
| VASP | r2scan+rvv10 | 500 | Li2Pd1 | 13.631 | 70 | −30.10311 |  | 0.0000 |
| VASP | r2scan+rvv10 | 600 | Li2Pd1 | 13.631 | 231 | −30.13179 | −0.153 | 0.0000 |
| VASP | r2scan+rvv10 (spin) | 500 | Fe1 | 11.713 | 29 | −15.17447 |  | 0.0000 |
| VASP | r2scan+rvv10 (spin) | 600 | Fe1 | 11.672 | 72 | −15.23763 | 0.035 | 0.0000 |
| VASP | r2scan+rvv10 | 500 | Fe1 | 11.672 | 120 | −13.95783 |  | 0.0000 |
| VASP | r2scan+rvv10 (spin) | 500 | Fe1 | 11.672 | 120 | −15.17976 |  | 0.0000 |
| VASP | r2scan+rvv10 (spin) | 500 | Fe2 | 11.672 | 85 | −28.87365 |  | 0.0000 |
| VASP | r2scan+rvv10 (spin) | 500 | Fe1 | 11.672 | 145 | −15.17790 |  | 0.0000 |
| VASP | r2scan+rvv10 (spin) | 500 | Fe2 | 11.672 | 333 | −29.64446 |  | 0.0000 |
| VASP | r2scan+rvv10 (spin) | 500 | Fe4 | 11.672 | 45 | −59.38083 |  | 0.0000 |
| VASP | r2scan+rvv10 (spin) | 500 | Fe4 | 11.672 | 115 | −59.67443 |  | 0.4781 |
| VASP | r2scan+rvv10 (spin) | 500 | Fe4 | 11.672 | 187 | −60.10320 |  | 0.4572 |
| VASP | r2scan+rvv10 (spin) | 600 | Fe1 | 11.672 | 286 | −15.24284 | −1.454 | 0.0000 |
